# Optical properties: CsZnCuF4, polymorph S32

The nominal charges in CsZnCuF4 are Cs +1, Zn +2, Cu +1 and F -1.

Optical properties of CsZnCuF4 in polymorph S32
Structure: S32 (P1), 56 atoms
Method: independent electrons in r²SCAN+rVV10, shifted by 1.43 eV to HSE06's gap
Left out: excitons, local fields (not in the ±; a field response has them), transitions that need a phonon, spin–orbit coupling in the spectrum, bands over 24 eV up
Not converged: absorption just above the edge, and so its onset and a film's efficiency


VASP, diagonal of the static dielectric tensor before the shift (principal values and birefringence use the whole tensor)
     E(ev)        X           Y           Z
    0.000000    2.946506    2.674784    2.826574

VASP, HSE06's levels at the band edges (eV)
 k-point     5 :       0.5000    0.0000    0.0000
  band No.  band energies     occupation
    239       1.3864      2.00000
    240       1.5368      2.00000
    241       5.0154      0.00000
    242       5.0731      0.00000
 k-point     1 :       0.0000    0.0000    0.0000
  band No.  band energies     occupation
    239       1.3708      2.00000
    240       1.4563      2.00000
    241       4.4304      0.00000
    242       4.6438      0.00000

Direct transitions in r²SCAN+rVV10, with oscillator strengths f along x, y, z
lowest: 1.543 eV at Γ, (Cu d 84% and F p 10%) → (Cu d 51%, F p 13% and Cu s 11%), f = 0.0000, 0.0021, 0.0002
lowest with f ≥ 0.05: 1.764 eV at Γ, (Cu d 84% and F p 10%) → (Cu d 51%, F p 16% and Cu s 12%), f = 0.0008, 0.0348, 0.0983

First and highest prominent peaks of the mean ε₂ below 13 eV
3.58 eV: 0.51, Cu d → Cu d 40% and Cu d → F p 17%
5.42 eV: 1.13, Cu d → Cu d 19% and Cu d → Cu p 19%
6.68 eV: 1.24, Cu d → Cu p 14% and Cu d → F p 14%

Colour of daylight after 10 µm (CIELAB)
after the shift: L* 100, a* -1, b* 1
with no shift: L* 0, a* 0, b* 0

Values (± is the change between k-meshes, and at least the last digit; the spectrum's two meshes share their count along a₃)
Gap in r²SCAN+rVV10 (eV): 1.46
Gap in HSE06 (eV): 2.89 ± 0.01
Least direct gap after the shift (eV): 2.97 ± 0.01
Mean electronic permittivity after the shift: 2.53 ± 0.01
Most that the missing bands could add to it, by the sum rule: 0.76
Mean permittivity with no shift: 2.82
Mean index at 589 nm: 1.627 ± 0.001
Birefringence at 589 nm without local fields: 0.104 ± 0.001
Abbe number: 20 ± 1
Energy at which absorption first reaches 1 per µm (eV): 3.18 ± 0.03
Absorption 0.5 eV above the least direct gap (1/µm): 5.1 ± 2.2
Exciton's radius in the hydrogen model (Å): 1.3 (under the model's least radius, 8; binding: no value)
Ideal solar efficiency of a 500 nm film (%): 2.8 ± 0.2
Solar limit of a perfect absorber with the same gap (%): 5.9 ± 0.1



Wall time and hardware
Rough PBE steps, only to start the orbitals (for the spectrum), in VASP at 600 eV, 56 atoms of S32 (P1), 5 k-points, 300 bands: 329 s on 60 CPU cores (Intel(R) Xeon(R) Processor)
r²SCAN+rVV10, self-consistent (for the spectrum), in VASP at 600 eV, 56 atoms of S32 (P1), 5 k-points, 300 bands: 515 s on 60 CPU cores (Intel(R) Xeon(R) Processor)
r²SCAN+rVV10, dielectric function at the held density (for the spectrum), in VASP at 600 eV, 56 atoms of S32 (P1), 4 k-points, 510 bands: 246 s on 60 CPU cores (Intel(R) Xeon(R) Processor)
r²SCAN+rVV10, dielectric function at the held density (for the spectrum), in VASP at 600 eV, 56 atoms of S32 (P1), 7 k-points, 540 bands: 533 s on 60 CPU cores (Intel(R) Xeon(R) Processor)
r²SCAN+rVV10, dipoles at single k-points at the held density (for the spectrum), in VASP at 600 eV, 56 atoms of S32 (P1), 2 k-points, 300 bands: 278 s on 60 CPU cores (Intel(R) Xeon(R) Processor)
Rough PBE steps, only to start the orbitals (for HSE06's gap), in VASP at 500 eV, 56 atoms of S32 (P1), 4 k-points, 291 bands: 57 s on 60 CPU cores (AMD EPYC)
r²SCAN, self-consistent (for HSE06's gap), in VASP at 500 eV, 56 atoms of S32 (P1), 4 k-points, 291 bands: 79 s on 60 CPU cores (AMD EPYC)
r²SCAN, continued with the band edges' points (for HSE06's gap), in VASP at 500 eV, 56 atoms of S32 (P1), 5 k-points, 291 bands: 91 s on 60 CPU cores (AMD EPYC)
HSE06, self-consistent from converged r²SCAN orbitals (for HSE06's gap), in VASP at 500 eV, 56 atoms of S32 (P1), 5 k-points, 264 bands: 1033 s on 60 CPU cores (AMD EPYC)
Rough PBE steps, only to start the orbitals (for the error bar of HSE06's gap), in VASP at 500 eV, 56 atoms of S32 (P1), 4 k-points, 300 bands: 223 s on 60 CPU cores (Intel(R) Xeon(R) Processor)
r²SCAN, self-consistent (for the error bar of HSE06's gap), in VASP at 500 eV, 56 atoms of S32 (P1), 4 k-points, 300 bands: 225 s on 60 CPU cores (Intel(R) Xeon(R) Processor)
r²SCAN, continued with the band edges' points (for the error bar of HSE06's gap), in VASP at 500 eV, 56 atoms of S32 (P1), 4 k-points, 300 bands: 178 s on 60 CPU cores (Intel(R) Xeon(R) Processor)
HSE06, self-consistent from converged r²SCAN orbitals (for the error bar of HSE06's gap), in VASP at 500 eV, 56 atoms of S32 (P1), 4 k-points, 255 bands: 957 s on 60 CPU cores (Intel(R) Xeon(R) Processor)

Further known sources of error: the limited number of empty bands.
